# Tests for magnetic moments: AlAsXeO5

The nominal charges in AlAsXeO5 are Al +3, As +5, Xe +2 and O -2.

Our DFT code, spin-polarised r²SCAN, polymorph S1, seeded moments: parallel (some lines and columns)
Crystal: 64 atoms, lattice volume = 1263.391 Å³
Starting moments: Σ|m| = 6.88 μB on 8 of 64 sites
SCF iter   1: F=-109218.736176 eV  dr2=1.28e2  M=6.231 μB ∫|m|=6.294 μB
SCF iter   2: F=-109278.476766 eV  dr2=3.73e1  M=8.000 μB ∫|m|=8.094 μB
SCF iter   8: F=-109291.955155 eV  dr2=4.87e-3  M=8.000 μB ∫|m|=8.377 μB
SCF iter  14: F=-109291.957712 eV  dr2=1.56e-6  M=8.000 μB ∫|m|=8.374 μB
SCF converged after 14 iterations
Magnetization: 8.0000 μB (228.0000 up, 220.0000 down)
Absolute magnetization: 8.3798 μB (∫|ρ↑−ρ↓|, with the PAW one-centre terms)
E sigma→0 (E₀):  -109291.957712 eV

Our DFT code, spin-polarised r²SCAN, polymorph S123, seeded moments: parallel (some lines and columns)
Crystal: 48 atoms, lattice volume = 1007.309 Å³
Starting moments: Σ|m| = 5.22 μB on 6 of 48 sites
SCF iter   1: F=-81939.225734 eV  dr2=6.31e1  M=5.333 μB ∫|m|=5.364 μB
SCF iter   2: F=-81962.043371 eV  dr2=2.11e1  M=6.000 μB ∫|m|=6.143 μB
SCF iter   8: F=-81968.580710 eV  dr2=2.92e-3  M=6.000 μB ∫|m|=6.239 μB
SCF iter  14: F=-81968.582056 eV  dr2=1.14e-6  M=6.000 μB ∫|m|=6.237 μB
SCF converged after 14 iterations
Magnetization: 6.0000 μB (171.0000 up, 165.0000 down)
Absolute magnetization: 6.2417 μB (∫|ρ↑−ρ↓|, with the PAW one-centre terms)
E sigma→0 (E₀):  -81968.582056 eV

Our DFT code, spin-polarised r²SCAN, polymorph S147, seeded moments: parallel (some lines and columns)
Crystal: 64 atoms, lattice volume = 1394.757 Å³
Starting moments: Σ|m| = 6.95 μB on 8 of 64 sites
SCF iter   1: F=-109213.609167 eV  dr2=1.23e2  M=5.000 μB ∫|m|=5.083 μB
SCF iter   2: F=-109283.019501 eV  dr2=2.74e1  M=8.000 μB ∫|m|=8.072 μB
SCF iter   8: F=-109291.355424 eV  dr2=8.99e-3  M=8.000 μB ∫|m|=8.323 μB
SCF iter  14: F=-109291.358500 eV  dr2=3.20e-6  M=8.000 μB ∫|m|=8.319 μB
SCF converged after 14 iterations
Magnetization: 8.0000 μB (228.0000 up, 220.0000 down)
Absolute magnetization: 8.3249 μB (∫|ρ↑−ρ↓|, with the PAW one-centre terms)
E sigma→0 (E₀):  -109291.358500 eV

Our DFT code, spin-polarised r²SCAN, polymorph S17, seeded moments: parallel (some lines and columns)
Crystal: 64 atoms, lattice volume = 1331.190 Å³
Starting moments: Σ|m| = 6.88 μB on 8 of 64 sites
SCF iter   1: F=-109218.808632 eV  dr2=1.28e2  M=6.226 μB ∫|m|=6.289 μB
SCF iter   2: F=-109278.694049 eV  dr2=3.71e1  M=8.000 μB ∫|m|=8.093 μB
SCF iter   8: F=-109292.062768 eV  dr2=4.79e-3  M=8.000 μB ∫|m|=8.377 μB
SCF iter  14: F=-109292.065163 eV  dr2=1.72e-6  M=8.000 μB ∫|m|=8.374 μB
SCF converged after 14 iterations
Magnetization: 8.0000 μB (228.0000 up, 220.0000 down)
Absolute magnetization: 8.3797 μB (∫|ρ↑−ρ↓|, with the PAW one-centre terms)
E sigma→0 (E₀):  -109292.065163 eV

Our DFT code, spin-polarised r²SCAN, polymorph S2, seeded moments: parallel (some lines and columns)
Crystal: 64 atoms, lattice volume = 1264.953 Å³
Starting moments: Σ|m| = 6.88 μB on 8 of 64 sites
SCF iter   1: F=-109217.839653 eV  dr2=1.28e2  M=6.163 μB ∫|m|=6.225 μB
SCF iter   2: F=-109278.519743 eV  dr2=3.73e1  M=8.000 μB ∫|m|=8.093 μB
SCF iter   8: F=-109291.949300 eV  dr2=4.82e-3  M=8.000 μB ∫|m|=8.377 μB
SCF iter  14: F=-109291.953153 eV  dr2=1.53e-6  M=8.000 μB ∫|m|=8.374 μB
SCF converged after 14 iterations
Magnetization: 8.0000 μB (228.0000 up, 220.0000 down)
Absolute magnetization: 8.3797 μB (∫|ρ↑−ρ↓|, with the PAW one-centre terms)
E sigma→0 (E₀):  -109291.953153 eV

Our DFT code, spin-polarised r²SCAN, polymorph S3, seeded moments: parallel (some lines and columns)
Crystal: 16 atoms, lattice volume = 330.041 Å³
Starting moments: Σ|m| = 1.72 μB on 2 of 16 sites
SCF iter   1: F=-27308.656967 eV  dr2=2.80e1  M=1.778 μB ∫|m|=1.792 μB
SCF iter   2: F=-27320.974634 eV  dr2=6.49e0  M=2.000 μB ∫|m|=2.051 μB
SCF iter   7: F=-27323.022126 eV  dr2=2.28e-3  M=2.000 μB ∫|m|=2.093 μB
SCF iter  12: F=-27323.022869 eV  dr2=7.47e-7  M=2.000 μB ∫|m|=2.093 μB
SCF converged after 12 iterations
Magnetization: 2.0000 μB (57.0000 up, 55.0000 down)
Absolute magnetization: 2.0949 μB (∫|ρ↑−ρ↓|, with the PAW one-centre terms)
E sigma→0 (E₀):  -27323.022869 eV

Our DFT code, spin-polarised r²SCAN, polymorph S4, seeded moments: parallel (some lines and columns)
Crystal: 32 atoms, lattice volume = 666.465 Å³
Starting moments: Σ|m| = 3.44 μB on 4 of 32 sites
SCF iter   1: F=-54617.323745 eV  dr2=5.60e1  M=3.555 μB ∫|m|=3.584 μB
SCF iter   2: F=-54642.004637 eV  dr2=1.29e1  M=4.000 μB ∫|m|=4.103 μB
SCF iter   7: F=-54646.067971 eV  dr2=4.71e-3  M=4.000 μB ∫|m|=4.186 μB
SCF iter  12: F=-54646.068964 eV  dr2=1.39e-6  M=4.000 μB ∫|m|=4.187 μB
SCF converged after 12 iterations
Magnetization: 4.0000 μB (114.0000 up, 110.0000 down)
Absolute magnetization: 4.1897 μB (∫|ρ↑−ρ↓|, with the PAW one-centre terms)
E sigma→0 (E₀):  -54646.068964 eV

Our DFT code, spin-polarised r²SCAN, polymorph S5, seeded moments: parallel (some lines and columns)
Crystal: 16 atoms, lattice volume = 329.862 Å³
Starting moments: Σ|m| = 1.72 μB on 2 of 16 sites
SCF iter   1: F=-27308.654922 eV  dr2=2.80e1  M=1.778 μB ∫|m|=1.792 μB
SCF iter   2: F=-27320.977449 eV  dr2=6.48e0  M=2.000 μB ∫|m|=2.051 μB
SCF iter   7: F=-27323.021380 eV  dr2=2.23e-3  M=2.000 μB ∫|m|=2.093 μB
SCF iter  12: F=-27323.021894 eV  dr2=6.49e-7  M=2.000 μB ∫|m|=2.093 μB
SCF converged after 12 iterations
Magnetization: 2.0000 μB (57.0000 up, 55.0000 down)
Absolute magnetization: 2.0948 μB (∫|ρ↑−ρ↓|, with the PAW one-centre terms)
E sigma→0 (E₀):  -27323.021894 eV

Our DFT code, spin-polarised r²SCAN, polymorph S6, seeded moments: parallel (some lines and columns)
Crystal: 64 atoms, lattice volume = 1343.481 Å³
Starting moments: Σ|m| = 6.88 μB on 8 of 64 sites
SCF iter   1: F=-109222.324747 eV  dr2=1.24e2  M=6.456 μB ∫|m|=6.518 μB
SCF iter   2: F=-109278.570591 eV  dr2=3.73e1  M=8.000 μB ∫|m|=8.097 μB
SCF iter   8: F=-109292.081082 eV  dr2=4.65e-3  M=8.000 μB ∫|m|=8.378 μB
SCF iter  14: F=-109292.084340 eV  dr2=1.11e-6  M=8.000 μB ∫|m|=8.375 μB
SCF converged after 14 iterations
Magnetization: 8.0000 μB (228.0000 up, 220.0000 down)
Absolute magnetization: 8.3807 μB (∫|ρ↑−ρ↓|, with the PAW one-centre terms)
E sigma→0 (E₀):  -109292.084340 eV

Our DFT code, spin-polarised r²SCAN, polymorph S7, seeded moments: parallel (some lines and columns)
Crystal: 64 atoms, lattice volume = 1332.846 Å³
Starting moments: Σ|m| = 6.88 μB on 8 of 64 sites
SCF iter   1: F=-109220.549515 eV  dr2=1.26e2  M=6.347 μB ∫|m|=6.409 μB
SCF iter   2: F=-109278.604399 eV  dr2=3.72e1  M=8.000 μB ∫|m|=8.095 μB
SCF iter   8: F=-109292.048008 eV  dr2=4.65e-3  M=8.000 μB ∫|m|=8.378 μB
SCF iter  14: F=-109292.051272 eV  dr2=1.07e-6  M=8.000 μB ∫|m|=8.375 μB
SCF converged after 14 iterations
Magnetization: 8.0000 μB (228.0000 up, 220.0000 down)
Absolute magnetization: 8.3806 μB (∫|ρ↑−ρ↓|, with the PAW one-centre terms)
E sigma→0 (E₀):  -109292.051272 eV

Our DFT code, spin-polarised r²SCAN, polymorph S8, seeded moments: parallel (some lines and columns)
Crystal: 64 atoms, lattice volume = 1283.957 Å³
Starting moments: Σ|m| = 6.88 μB on 8 of 64 sites
SCF iter   1: F=-109213.662482 eV  dr2=1.33e2  M=6.069 μB ∫|m|=6.133 μB
SCF iter   2: F=-109278.612736 eV  dr2=3.71e1  M=8.000 μB ∫|m|=8.093 μB
SCF iter   8: F=-109291.938914 eV  dr2=5.19e-3  M=8.000 μB ∫|m|=8.377 μB
SCF iter  14: F=-109291.942828 eV  dr2=2.15e-6  M=8.000 μB ∫|m|=8.374 μB
SCF converged after 14 iterations
Magnetization: 8.0000 μB (228.0000 up, 220.0000 down)
Absolute magnetization: 8.3795 μB (∫|ρ↑−ρ↓|, with the PAW one-centre terms)
E sigma→0 (E₀):  -109291.942828 eV
